# A search for hops corrected by DFT for F3-1: Zn5SbSe4SCl3

Its self-consistent runs
| Program | Functional | Cutoff (eV) | Cell | Å³/atom | k-points | Energy (eV) | Pressure (GPa) | Largest force (eV/Å) |
| --- | --- | --- | --- | --- | --- | --- | --- | --- |
| VASP | r2scan+rvv10 (charge +2) | 600 | Zn21Sb4Se16S4Cl12 | 24.105 | 1 | −662.03955 | −1.976 | 1.2892 |
| VASP | r2scan+rvv10 (charge +2) | 600 | Zn21Sb4Se16S4Cl12 | 24.105 | 1 | −662.81150 | −2.101 | 0.6878 |
| VASP | r2scan+rvv10 (charge +2) | 600 | Zn21Sb4Se16S4Cl12 | 24.105 | 1 | −662.98640 | −1.882 | 0.4572 |
| VASP | r2scan+rvv10 (charge +2) | 600 | Zn21Sb4Se16S4Cl12 | 24.105 | 1 | −662.99688 | −1.950 | 0.3945 |
| VASP | r2scan+rvv10 (charge +2) | 600 | Zn21Sb4Se16S4Cl12 | 24.105 | 1 | −663.05483 | −1.912 | 0.1976 |
| VASP | r2scan+rvv10 (charge +2) | 600 | Zn21Sb4Se16S4Cl12 | 24.105 | 1 | −663.23495 | −1.144 | 0.4738 |
| VASP | r2scan+rvv10 (charge +2) | 600 | Zn21Sb4Se16S4Cl12 | 24.105 | 1 | −663.31096 | −1.950 | 0.0919 |
| VASP | r2scan+rvv10 (charge +2) | 600 | Zn21Sb4Se16S4Cl12 | 24.105 | 1 | −662.51590 | −2.129 | 0.8561 |
| VASP | r2scan+rvv10 (charge +2) | 600 | Zn21Sb4Se16S4Cl12 | 24.105 | 1 | −662.82883 | −2.579 | 0.5840 |
| VASP | r2scan+rvv10 (charge +2) | 600 | Zn21Sb4Se16S4Cl12 | 24.105 | 1 | −663.01858 | −1.965 | 0.3062 |
| VASP | r2scan+rvv10 (charge +2) | 600 | Zn21Sb4Se16S4Cl12 | 24.105 | 1 | −663.11375 | −2.348 | 0.4286 |
| VASP | r2scan+rvv10 (charge +2) | 600 | Zn21Sb4Se16S4Cl12 | 24.105 | 1 | −663.13466 | −2.034 | 0.2758 |
| VASP | r2scan+rvv10 (charge +2) | 600 | Zn21Sb4Se16S4Cl12 | 24.105 | 1 | −663.15462 | −1.656 | 0.1408 |
| VASP | r2scan+rvv10 (charge +2) | 600 | Zn21Sb4Se16S4Cl12 | 24.105 | 1 | −663.07049 | −1.843 | 0.5112 |
| VASP | r2scan+rvv10 (charge +2) | 600 | Zn21Sb4Se16S4Cl12 | 24.105 | 1 | −663.14614 | −1.748 | 0.2213 |
| VASP | r2scan+rvv10 (charge +2) | 600 | Zn21Sb4Se16S4Cl12 | 24.105 | 1 | −663.07433 | −1.963 | 0.6014 |
| VASP | r2scan+rvv10 (charge +2) | 600 | Zn21Sb4Se16S4Cl12 | 24.105 | 1 | −663.11774 | −1.954 | 0.2756 |
| VASP | r2scan+rvv10 (charge +2) | 600 | Zn21Sb4Se16S4Cl12 | 24.105 | 1 | −663.12073 | −1.834 | 0.2086 |
| VASP | r2scan+rvv10 (charge +2) | 600 | Zn21Sb4Se16S4Cl12 | 24.105 | 1 | −663.15617 | −2.042 | 0.6579 |
| VASP | r2scan+rvv10 (charge +2) | 600 | Zn21Sb4Se16S4Cl12 | 24.105 | 1 | −663.29763 | −1.939 | 0.2256 |
| VASP | r2scan+rvv10 (charge +2) | 600 | Zn21Sb4Se16S4Cl12 | 24.105 | 1 | −663.33834 | −1.834 | 0.1275 |
